# A search for the voltage window for F3-1: Ba5MgZnFeAgBr18

Its self-consistent runs, the preliminary ones and those for corrections included. Energies and band edges depend on the cutoff and k-points, and different programs and functionals share no zero
| Program | Functional | Cutoff (eV) | Cell | Å³/atom | k-points | Energy (eV) | Pressure (GPa) | Largest force (eV/Å) |
| --- | --- | --- | --- | --- | --- | --- | --- | --- |
| VASP | r2scan+rvv10 (spin) | 500 | Ag1Br1 | 24.320 | 10 | −32.67743 |  | 0.0000 |
| VASP | r2scan+rvv10 | 600 | Ag1Br1 | 23.739 | 8 | −32.68647 | 0.016 | 0.0000 |
| VASP | r2scan+rvv10 | 600 | Ag1Br1 | 23.739 | 22 | −32.70513 | −0.200 | 0.0000 |
| VASP | r2scan+rvv10 (spin) | 500 | Ba4Br8 | 34.482 | 6 | −244.60674 |  | 0.0300 |
| VASP | r2scan+rvv10 | 600 | Ba4Br8 | 33.643 | 6 | −244.63729 | 0.013 | 0.0059 |
| VASP | r2scan+rvv10 | 600 | Ba4Br8 | 33.643 | 16 | −244.64337 | 0.022 | 0.0074 |
| VASP | r2scan+rvv10 (spin) | 500 | Fe2Br6 | 29.284 | 5 | −114.13127 |  | 0.0897 |
| VASP | r2scan+rvv10 (spin) | 600 | Fe2Br6 | 27.336 | 4 | −114.30787 | 0.033 | 0.0112 |
| VASP | r2scan+rvv10 | 500 | Fe2Br6 | 27.336 | 5 | −110.55120 |  | 1.2291 |
| VASP | r2scan+rvv10 (spin) | 500 | Fe2Br6 | 27.336 | 5 | −114.18031 |  | 0.0159 |
| VASP | r2scan+rvv10 (spin) | 500 | Fe2Br6 | 27.336 | 5 | −114.19034 |  | 0.0582 |
| VASP | r2scan+rvv10 (spin) | 500 | Fe4Br12 | 27.336 | 4 | −228.40756 |  | 0.0180 |
| VASP | r2scan+rvv10 (spin) | 500 | Fe2Br6 | 27.336 | 8 | −114.18069 |  | 0.0163 |
| VASP | r2scan+rvv10 (spin) | 500 | Fe4Br12 | 27.336 | 4 | −228.37767 |  | 0.0575 |
| VASP | r2scan+rvv10 (spin) | 600 | Fe2Br6 | 27.336 | 19 | −114.31915 | −0.231 | 0.0645 |
| VASP | r2scan+rvv10 (spin) | 600 | Fe4Br12 | 27.336 | 10 | −228.66638 | −0.022 | 0.0185 |
| VASP | r2scan+rvv10 (spin) | 500 | Mg1Br2 | 27.920 | 12 | −35.28991 |  | 0.0003 |
| VASP | r2scan+rvv10 | 600 | Mg1Br2 | 26.528 | 9 | −35.29247 | −0.004 | 0.0008 |
| VASP | r2scan+rvv10 | 600 | Mg1Br2 | 26.528 | 38 | −35.30372 | −0.064 | 0.0058 |
| VASP | r2scan+rvv10 (spin) | 500 | Zn16Br32 | 32.265 | 3 | −602.11630 |  | 0.0382 |
| VASP | r2scan+rvv10 | 600 | Zn16Br32 | 28.784 | 3 | −602.57781 | 0.052 | 0.0067 |
| VASP | r2scan+rvv10 | 600 | Zn16Br32 | 28.818 | 3 | −602.57747 | 0.032 | 0.0030 |
| VASP | r2scan+rvv10 | 600 | Zn16Br32 | 28.818 | 5 | −602.65226 | 0.003 | 0.0087 |
| VASP | r2scan+rvv10 (spin) | 500 | Fe2Ag2Br8 | 33.514 | 6 | −179.39764 |  | 0.0682 |
| VASP | r2scan+rvv10 (spin) | 600 | Fe2Ag2Br8 | 31.454 | 4 | −179.61576 | 0.017 | 0.0034 |
| VASP | r2scan+rvv10 | 500 | Fe2Ag2Br8 | 31.454 | 6 | −173.67468 |  | 0.7981 |
| VASP | r2scan+rvv10 (spin) | 500 | Fe2Ag2Br8 | 31.454 | 6 | −179.46802 |  | 0.0121 |
| VASP | r2scan+rvv10 (spin) | 500 | Fe2Ag2Br8 | 31.454 | 6 | −179.49005 |  | 0.0080 |
| VASP | r2scan+rvv10 (spin) | 500 | Fe4Ag4Br16 | 31.454 | 5 | −358.97659 |  | 0.0110 |
| VASP | r2scan+rvv10 (spin) | 500 | Fe2Ag2Br8 | 31.454 | 6 | −179.46428 |  | 0.0121 |
| VASP | r2scan+rvv10 (spin) | 600 | Fe2Ag2Br8 | 31.454 | 12 | −179.66519 | −0.108 | 0.0111 |
| VASP | r2scan+rvv10 (spin) | 500 | Ba4Mg2Br12 | 33.030 | 6 | −315.06217 |  | 0.0301 |
| VASP | r2scan+rvv10 | 600 | Ba4Mg2Br12 | 31.975 | 5 | −315.12002 | 0.023 | 0.0056 |
| VASP | r2scan+rvv10 | 600 | Ba4Mg2Br12 | 31.975 | 14 | −315.12124 | 0.034 | 0.0056 |
| VASP | r2scan+rvv10 (spin) | 500 | Ba4Zn4Br16 | 33.444 | 5 | −395.18723 |  | 0.0724 |
| VASP | r2scan+rvv10 | 600 | Ba4Zn4Br16 | 32.466 | 5 | −395.26262 | 0.011 | 0.0147 |
| VASP | r2scan+rvv10 | 600 | Ba4Zn4Br16 | 32.466 | 12 | −395.26318 | 0.044 | 0.0153 |
| VASP | r2scan+rvv10 (spin) | 500 | Fe1Br2 | 27.953 | 21 | −43.25956 |  | 0.1040 |
| VASP | r2scan+rvv10 (spin) | 600 | Fe1Br2 | 25.203 | 34 | −43.48288 | −0.045 | 0.0106 |
| VASP | r2scan+rvv10 (spin) | 600 | Fe1Br2 | 25.170 | 21 | −43.47901 | −0.066 | 0.0044 |
| VASP | r2scan+rvv10 (spin) | 600 | Fe1Br2 | 25.170 | 78 | −43.35474 | −0.879 | 0.0968 |
| VASP | r2scan+rvv10 | 500 | Fe1Br2 | 25.170 | 53 | −41.77702 |  | 1.3091 |
| VASP | r2scan+rvv10 (spin) | 500 | Fe1Br2 | 25.170 | 53 | −43.29041 |  | 0.0918 |
| VASP | r2scan+rvv10 (spin) | 500 | Fe2Br4 | 25.170 | 30 | −86.85151 |  | 0.0267 |
| VASP | r2scan+rvv10 (spin) | 500 | Fe2Br4 | 25.170 | 46 | −86.84383 |  | 0.0450 |
| VASP | r2scan+rvv10 (spin) | 500 | Fe2Br4 | 25.170 | 32 | −86.57858 |  | 0.0859 |
| VASP | r2scan+rvv10 (spin) | 500 | Fe1Br2 | 25.170 | 60 | −43.28629 |  | 0.0902 |
| VASP | r2scan+rvv10 (spin) | 500 | Fe2Br4 | 25.170 | 34 | −86.85134 |  | 0.0260 |
| VASP | r2scan+rvv10 (spin) | 500 | Fe1Br2 | 25.170 | 60 | −43.28947 |  | 0.0913 |
| VASP | r2scan+rvv10 (spin) | 500 | Fe2Br4 | 25.170 | 50 | −86.84550 |  | 0.0436 |
| VASP | r2scan+rvv10 (spin) | 500 | Fe4Br8 | 25.170 | 20 | −172.93801 |  | 0.2965 |
| VASP | r2scan+rvv10 (spin) | 500 | Fe1Br2 | 25.170 | 57 | −43.29341 |  | 0.0928 |
| VASP | r2scan+rvv10 (spin) | 600 | Fe2Br4 | 25.074 | 11 | −86.92989 | 0.054 | 0.0084 |
| VASP | r2scan+rvv10 (spin) | 600 | Fe2Br4 | 25.026 | 14 | −86.96660 | 0.088 | 0.0112 |
| VASP | r2scan+rvv10 (spin) | 600 | Fe2Br4 | 25.026 | 46 | −86.55971 | −0.243 | 0.0399 |
| VASP | r2scan+rvv10 (spin) | 600 | Fe2Br4 | 25.026 | 91 | −86.56238 | −0.239 | 0.0384 |
| VASP | r2scan+rvv10 (spin) | 600 | Fe2Br4 | 25.049 | 91 | −86.94513 | 0.053 | 0.0136 |
| VASP | r2scan+rvv10 (spin) | 500 | Fe1Br2 | 27.953 | 53 | −43.25395 |  | 0.1001 |
| VASP | r2scan+rvv10 (spin) | 500 | Fe2Br4 | 27.953 | 34 | −86.35913 |  | 0.1101 |
| VASP | r2scan+rvv10 (spin) | 500 | Fe1Br2 | 27.953 | 60 | −43.25279 |  | 0.1001 |
| VASP | r2scan+rvv10 (spin) | 500 | Fe1Br2 | 27.713 | 12 | −43.23833 |  | 0.0829 |
| VASP | r2scan+rvv10 (spin) | 600 | Fe1Br2 | 24.660 | 24 | −43.35146 | 0.010 | 0.0027 |
| VASP | r2scan+rvv10 (spin) | 600 | Fe1Br2 | 24.644 | 24 | −43.35137 | 0.007 | 0.0002 |
| VASP | r2scan+rvv10 | 500 | Fe1Br2 | 24.644 | 31 | −41.86006 |  | 1.3219 |
| VASP | r2scan+rvv10 (spin) | 500 | Fe1Br2 | 24.644 | 31 | −43.30687 |  | 0.0009 |
| VASP | r2scan+rvv10 (spin) | 500 | Fe2Br4 | 24.644 | 43 | −86.82554 |  | 0.0683 |
| VASP | r2scan+rvv10 (spin) | 500 | Fe1Br2 | 24.644 | 38 | −43.30623 |  | 0.0004 |
| VASP | r2scan+rvv10 (spin) | 500 | Fe2Br4 | 24.644 | 19 | −86.61919 |  | 0.0047 |
| VASP | r2scan+rvv10 (spin) | 500 | Fe2Br4 | 24.644 | 39 | −86.46294 |  | 0.0678 |
| VASP | r2scan+rvv10 (spin) | 500 | Fe1Br2 | 24.640 | 47 | −43.28782 |  | 0.0412 |
| VASP | r2scan+rvv10 (spin) | 500 | Fe1Br2 | 24.644 | 24 | −43.29173 |  | 0.0047 |
| VASP | r2scan+rvv10 (spin) | 500 | Fe1Br2 | 24.640 | 47 | −43.28959 |  | 0.0386 |
| VASP | r2scan+rvv10 (spin) | 500 | Fe2Br4 | 24.640 | 38 | −86.84457 |  | 0.0887 |
| VASP | r2scan+rvv10 (spin) | 500 | Fe2Br4 | 24.640 | 38 | −86.83941 |  | 0.0341 |
| VASP | r2scan+rvv10 (spin) | 600 | Fe2Br4 | 25.049 | 13 | −86.94218 | −0.026 | 0.0106 |
| VASP | r2scan+rvv10 (spin) | 600 | Fe2Br4 | 24.980 | 23 | −86.96808 | 0.030 | 0.0035 |
| VASP | r2scan+rvv10 (spin) | 600 | Fe2Br4 | 25.049 | 40 | −86.57691 | −0.464 | 0.1203 |
| VASP | r2scan+rvv10 (spin) | 600 | Fe2Br4 | 25.049 | 85 | −86.57719 | −0.456 | 0.1209 |
| VASP | r2scan+rvv10 (spin) | 600 | Fe2Br4 | 25.077 | 85 | −86.96713 | 0.077 | 0.0174 |
| VASP | r2scan+rvv10 (spin) | 600 | Fe2Br4 | 24.980 | 68 | −86.96903 | 0.156 | 0.0032 |
| VASP | r2scan+rvv10 (spin) | 500 | Fe1Br2 | 27.713 | 28 | −43.25767 |  | 0.0823 |
| VASP | r2scan+rvv10 (spin) | 500 | Fe2Br4 | 27.713 | 34 | −86.74735 |  | 0.0637 |
| VASP | r2scan+rvv10 (spin) | 500 | Fe1Br2 | 27.713 | 29 | −43.26091 |  | 0.0846 |
| VASP | r2scan+rvv10 (spin) | 500 | Fe1Br2 | 24.980 | 56 | −43.28440 |  | 0.0615 |
| VASP | r2scan+rvv10 (spin) | 500 | Fe2Br4 | 24.980 | 28 | −86.45784 |  | 0.0640 |
| VASP | r2scan+rvv10 (spin) | 500 | Fe1Br2 | 24.980 | 56 | −43.28737 |  | 0.0701 |
| VASP | r2scan+rvv10 (spin) | 500 | Fe2Br4 | 24.980 | 28 | −86.84283 |  | 0.0330 |
| VASP | r2scan+rvv10 (spin) | 500 | Fe2Br4 | 24.980 | 28 | −86.85355 |  | 0.0046 |
| VASP | r2scan+rvv10 (spin) | 500 | Fe2Br4 | 24.980 | 28 | −86.85068 |  | 0.0477 |
| VASP | r2scan+rvv10 (spin) | 600 | Fe2Br4 | 24.980 | 68 | −86.96558 | 0.157 | 0.0456 |
| VASP | r2scan+rvv10 (spin) | 500 | Ag3Br4 | 25.989 | 13 | −111.27051 |  | 0.0939 |
| VASP | r2scan+rvv10 (spin) | 600 | Ag3Br4 | 25.056 | 19 | −111.34397 | −0.074 | 0.0084 |
| VASP | r2scan+rvv10 (spin) | 600 | Ag3Br4 | 25.071 | 19 | −111.34469 | 0.005 | 0.0136 |
| VASP | r2scan+rvv10 (spin) | 500 | Ag3Br4 | 25.056 | 28 | −111.28825 |  | 0.0154 |
| VASP | r2scan+rvv10 | 500 | Ag3Br4 | 25.056 | 28 | −111.28825 |  | 0.0149 |
| VASP | r2scan+rvv10 (spin) | 500 | Ag3Br4 | 25.056 | 28 | −111.28825 |  | 0.0144 |
| VASP | r2scan+rvv10 (spin) | 500 | Ag3Br4 | 25.056 | 28 | −111.28825 |  | 0.0148 |
| VASP | r2scan+rvv10 | 600 | Ag3Br4 | 25.056 | 80 | −111.35176 | −0.073 | 0.0223 |
| VASP | r2scan+rvv10 (spin) | 500 | Fe6Br18 | 28.708 | 3 | −342.37186 |  | 0.1854 |
| VASP | r2scan+rvv10 (spin) | 600 | Fe6Br18 | 27.447 | 3 | −342.89350 | 0.038 | 0.0124 |
| VASP | r2scan+rvv10 (spin) | 600 | Fe6Br18 | 27.447 | 14 | −342.90688 | 0.043 | 0.0099 |
| VASP | r2scan+rvv10 | 500 | Fe6Br18 | 27.447 | 4 | −331.65154 |  | 1.2220 |
| VASP | r2scan+rvv10 (spin) | 500 | Fe6Br18 | 27.447 | 4 | −342.51624 |  | 0.0142 |
| VASP | r2scan+rvv10 (spin) | 500 | Fe6Br18 | 27.447 | 4 | −342.53524 |  | 0.0625 |
| VASP | r2scan+rvv10 (spin) | 500 | Fe6Br18 | 27.447 | 4 | −342.56297 |  | 0.0211 |
| VASP | r2scan+rvv10 (spin) | 500 | Fe6Br18 | 27.447 | 4 | −342.54149 |  | 0.0641 |
| VASP | r2scan+rvv10 (spin) | 500 | Fe6Br18 | 27.447 | 4 | −342.53976 |  | 0.0651 |
| VASP | r2scan+rvv10 (spin) | 600 | Fe6Br18 | 27.447 | 9 | −342.95370 | −0.021 | 0.0207 |
| VASP | r2scan+rvv10 (spin) | 500 | Ba4Ag2Br12 | 33.231 | 6 | −335.97899 |  | 0.1506 |
| VASP | r2scan+rvv10 (spin) | 600 | Ba4Ag2Br12 | 32.274 | 6 | −336.08613 | 0.004 | 0.0088 |
| VASP | r2scan+rvv10 (spin) | 600 | Ba4Ag2Br12 | 32.274 | 22 | −336.08835 | 0.012 | 0.0079 |
| VASP | r2scan+rvv10 | 500 | Ba4Ag2Br12 | 32.274 | 10 | −335.82655 |  | 0.0548 |
| VASP | r2scan+rvv10 (spin) | 500 | Ba4Ag2Br12 | 32.274 | 10 | −336.03545 |  | 0.0095 |
| VASP | r2scan+rvv10 (spin) | 500 | Ba4Ag2Br12 | 32.274 | 10 | −336.03121 |  | 0.0170 |
| VASP | r2scan+rvv10 (spin) | 500 | Ba8Ag4Br24 | 32.274 | 6 | −672.07057 |  | 0.0105 |
| VASP | r2scan+rvv10 (spin) | 600 | Ba4Ag2Br12 | 32.274 | 17 | −336.08832 | 0.009 | 0.0081 |
